# Inelastic neutron scattering: Al5Bi2Cl21, polymorph S515

The nominal charges in Al5Bi2Cl21 are Al +3, Bi +3 and Cl -1.

Inelastic neutron scattering of polymorph S515: peaks of a powder's coherent one-phonon spectrum at 20 K, from the learned potential's phonons, averaged over Q from 2 to 10 1/Å
A peak is a bin, 0.99 meV wide, that stands over three combined standard errors above the dip between it and any higher one. The search starts after the first bin that lies wholly above 0.1 THz, and at most the ten highest are listed. The spectrum is highest at 1.5 meV, with S = 1.3585 ±0.0298, but that bin doesn't pass this test, so the table omits it.
| Energy (meV) | THz | S (fm² per meV and atom) | Standard error of S over ten batches of directions |
| --- | --- | --- | --- |
| 13.4 | 3.24 | 0.3552 | ±0.0029 |
| 18.4 | 4.44 | 0.1784 | ±0.0010 |
| 20.3 | 4.92 | 0.2198 | ±0.0019 |
| 25.3 | 6.12 | 0.1279 | ±0.0017 |
| 30.3 | 7.32 | 0.0611 | ±0.0013 |
| 39.2 | 9.47 | 0.0370 | ±0.0004 |
| 43.2 | 10.43 | 0.1264 | ±0.0010 |
| 48.1 | 11.63 | 0.0221 | ±0.0003 |
| 60.0 | 14.51 | 0.0155 | ±0.0002 |
| 72.9 | 17.63 | 0.0144 | ±0.0003 |

Limits and warnings
The bars cover the sampling alone. Incoherent scattering, absorption, scattering by several phonons and the modes' widths are left out, as is which Q and E an instrument can reach.
With the force constants interpolated between the supercell's own wave vectors, S515 has imaginary modes down to 0.14i THz, which are left out of any sum that meets them. At q = (−1/12, −1/12, −1/6) in the conventional cell's reciprocal axes, interpolation gives 0.14i THz, and a supercell that holds that wave vector gives 0.15 THz. So that mode is an artefact of the interpolation.
In S515 43% of the rms force at 300 K isn't harmonic, so its values at that temperature and above are rough.
No separate long-range electric term is added to the phonons, so the splitting of longitudinal from transverse optical modes is missing at Γ and rough near it.

Wall time and hardware
The phonons, the pair distributions and the neutron spectra together, in the learned potential, for S515 (56 atoms in the cell): 55 s on one H100 and 20 CPU cores, both shared with up to five other calculations.
